# Powder patterns and thermal motion: Y12ZnSn4, polymorph S16

DFT here is VASP in r²SCAN+rVV10.

Y12ZnSn4 is treated as an alloy, with no charges.

Conventional cell of polymorph S16 at 300 K, from DFT's static cell and the learned potential's expansion by zero-point and thermal motion together
| Space group | a (Å) | b | c | α (°) | β | γ |
| --- | --- | --- | --- | --- | --- | --- |
| R3 | 9.241 | 9.241 | 19.856 | 90.0 | 90.0 | 120.0 |

Its highest X-ray peaks from 2θ = 3.1° to 70°, simulated for a wavelength of 1.5406 Å and lines 0.12° wide, each given by the reflection that adds the most at its top, and how far the learned potential's own cell would shift that
| h k l | d (Å) | 2θ (°) | Peak's height (highest = 100) | Shift in 2θ (°) |
| --- | --- | --- | --- | --- |
| 0 2 4 | 3.115 | 28.63 | 14 | 0.14 |
| 1 2 2 | 2.894 | 30.88 | 20 | 0.18 |
| 2 −1 6 | 2.690 | 33.27 | 100 | 0.14 |
| 3 0 0 | 2.668 | 33.57 | 80 | 0.21 |
| 2 1 4 | 2.583 | 34.70 | 19 | 0.19 |
| 2 2 6 | 1.894 | 47.99 | 17 | 0.26 |

Mean square displacements in S16 at 300 K, in the learned potential (Å²)
| Zn | Y | Sn |
| --- | --- | --- |
| 0.0133 | 0.0103 | 0.0093 |

Limits and warnings
Texture, absorption, anomalous scattering and diffuse scattering are left out.
